# A search for the first reaction for F3-15: ZnFeNiI6

Its self-consistent runs, the preliminary ones and those for corrections included. Energies and band edges depend on the cutoff and k-points, and different programs and functionals share no zero
| Program | Functional | Cutoff (eV) | Cell | Å³/atom | k-points | Energy (eV) | Pressure (GPa) | Largest force (eV/Å) |
| --- | --- | --- | --- | --- | --- | --- | --- | --- |
| VASP | r2scan+rvv10 (spin) | 500 | Fe2I4 | 43.465 | 6 | −129.61739 |  | 0.1242 |
| VASP | r2scan+rvv10 (spin) | 600 | Fe2I4 | 36.741 | 6 | −129.87530 | −0.025 | 0.0017 |
| VASP | r2scan+rvv10 (spin) | 600 | Fe2I4 | 36.615 | 6 | −129.87542 | 0.017 | 0.0024 |
| VASP | r2scan+rvv10 | 500 | Fe2I4 | 36.615 | 8 | −125.09241 |  | 1.5172 |
| VASP | r2scan+rvv10 (spin) | 500 | Fe2I4 | 36.615 | 8 | −129.78025 |  | 0.0238 |
| VASP | r2scan+rvv10 (spin) | 500 | Fe2I4 | 36.615 | 8 | −129.34293 |  | 0.2015 |
| VASP | r2scan+rvv10 (spin) | 500 | Fe4I8 | 36.615 | 8 | −259.59832 |  | 0.0259 |
| VASP | r2scan+rvv10 (spin) | 500 | Fe2I4 | 36.615 | 12 | −129.78137 |  | 0.0242 |
| VASP | r2scan+rvv10 (spin) | 500 | Fe4I8 | 36.615 | 10 | −258.79277 |  | 0.6674 |
| VASP | r2scan+rvv10 (spin) | 500 | Fe2I4 | 36.615 | 11 | −129.77487 |  | 0.0197 |
| VASP | r2scan+rvv10 (spin) | 500 | Fe4I8 | 36.615 | 6 | −259.57668 |  | 0.0182 |
| VASP | r2scan+rvv10 (spin) | 500 | Fe2I4 | 36.615 | 8 | −129.77435 |  | 0.0204 |
| VASP | r2scan+rvv10 (spin) | 600 | Fe4I8 | 36.615 | 21 | −259.84224 | −0.107 | 0.0173 |
| VASP | r2scan+rvv10 (spin) | 500 | Fe2I4 | 43.465 | 15 | −129.62694 |  | 0.1186 |
| VASP | r2scan+rvv10 (spin) | 500 | Fe2I4 | 43.465 | 15 | −129.21997 |  | 0.0647 |
| VASP | r2scan+rvv10 (spin) | 500 | Fe4I8 | 43.465 | 18 | −258.47339 |  | 0.6695 |
| VASP | r2scan+rvv10 (spin) | 500 | Fe2I4 | 43.465 | 17 | −129.62748 |  | 0.1183 |
| VASP | r2scan+rvv10 (spin) | 500 | Ni1I2 | 31.645 | 10 | −62.00723 |  | 0.0360 |
| VASP | r2scan+rvv10 (spin) | 600 | Ni1I2 | 30.283 | 8 | −62.02016 | −0.007 | 0.0027 |
| VASP | r2scan+rvv10 (spin) | 600 | Ni1I2 | 29.534 | 10 | −62.05691 | 0.017 | 0.0041 |
| VASP | r2scan+rvv10 (spin) | 600 | Ni1I2 | 29.534 | 35 | −62.05721 | 0.094 | 0.0042 |
| VASP | r2scan+rvv10 | 500 | Ni1I2 | 29.534 | 16 | −61.14193 |  | 0.2919 |
| VASP | r2scan+rvv10 (spin) | 500 | Ni1I2 | 29.534 | 16 | −62.02269 |  | 0.0076 |
| VASP | r2scan+rvv10 (spin) | 500 | Ni2I4 | 29.534 | 20 | −123.99535 |  | 0.0315 |
| VASP | r2scan+rvv10 (spin) | 500 | Ni2I4 | 29.534 | 10 | −124.07181 |  | 0.0056 |
| VASP | r2scan+rvv10 (spin) | 500 | Ni1I2 | 29.534 | 20 | −62.02519 |  | 0.0069 |
| VASP | r2scan+rvv10 (spin) | 500 | Ni2I4 | 29.534 | 21 | −124.01363 |  | 0.0403 |
| VASP | r2scan+rvv10 (spin) | 600 | Ni2I4 | 29.534 | 20 | −124.13534 | 0.014 | 0.0090 |
| VASP | r2scan+rvv10 (spin) | 500 | Zn16I32 | 40.875 | 3 | −946.56998 |  | 0.0246 |
| VASP | r2scan+rvv10 | 600 | Zn16I32 | 37.110 | 3 | −947.02758 | 0.010 | 0.0021 |
| VASP | r2scan+rvv10 | 600 | Zn16I32 | 37.110 | 5 | −947.13273 | −0.061 | 0.0105 |
| VASP | r2scan+rvv10 (spin) | 500 | Cd4Te8 | 31.171 | 4 | −284.58143 |  | 0.0397 |
| VASP | r2scan+rvv10 | 600 | Cd4Te8 | 30.866 | 4 | −284.59369 | −0.015 | 0.0020 |
| VASP | r2scan+rvv10 | 600 | Cd4Te8 | 30.866 | 15 | −284.60398 | −0.026 | 0.0139 |
| VASP | r2scan+rvv10 | 600 | Cd4Te8 | 30.866 | 8 | −284.59726 | −0.019 | 0.0113 |
| VASP | r2scan+rvv10 (spin) | 500 | Cd1Te1 | 35.185 | 8 | −45.97664 |  | 0.0000 |
| VASP | r2scan+rvv10 | 600 | Cd1Te1 | 34.819 | 8 | −45.97855 | 0.002 | 0.0000 |
| VASP | r2scan+rvv10 | 600 | Cd1Te1 | 34.819 | 20 | −46.03084 | −0.206 | 0.0000 |
| VASP | r2scan+rvv10 (spin) | 500 | Cd2Te2 | 35.219 | 8 | −91.99175 |  | 0.0177 |
| VASP | r2scan+rvv10 | 600 | Cd2Te2 | 34.772 | 8 | −91.99712 | −0.006 | 0.0009 |
| VASP | r2scan+rvv10 | 600 | Cd2Te2 | 34.772 | 24 | −92.05144 | −0.116 | 0.0170 |
| VASP | r2scan+rvv10 (spin) | 500 | Cd2Te2 | 35.218 | 12 | −91.96780 |  | 0.0771 |
| VASP | r2scan+rvv10 | 600 | Cd2Te2 | 34.683 | 10 | −91.99612 | −0.002 | 0.0059 |
| VASP | r2scan+rvv10 | 600 | Cd2Te2 | 34.683 | 32 | −92.05110 | −0.029 | 0.0295 |
| VASP | r2scan+rvv10 (spin) | 500 | Cd2I4 | 38.450 | 10 | −141.04972 |  | 0.0211 |
| VASP | r2scan+rvv10 | 600 | Cd2I4 | 36.205 | 8 | −141.06107 | 0.004 | 0.0005 |
| VASP | r2scan+rvv10 | 600 | Cd2I4 | 36.205 | 16 | −141.10314 | −0.123 | 0.0006 |
| VASP | r2scan+rvv10 (spin) | 500 | Fe1Ni3 | 10.813 | 10 | −52.76735 |  | 0.0000 |
| VASP | r2scan+rvv10 (spin) | 600 | Fe1Ni3 | 10.695 | 19 | −52.90986 | 0.024 | 0.0000 |
| VASP | r2scan+rvv10 | 500 | Fe1Ni3 | 10.695 | 35 | −50.69726 |  | 0.0000 |
| VASP | r2scan+rvv10 (spin) | 500 | Fe1Ni3 | 10.695 | 35 | −52.76641 |  | 0.0000 |
| VASP | r2scan+rvv10 (spin) | 500 | Fe2Ni6 | 10.695 | 20 | −104.38505 |  | 0.0000 |
| VASP | r2scan+rvv10 (spin) | 500 | Fe1Ni3 | 10.695 | 40 | −52.76762 |  | 0.0000 |
| VASP | r2scan+rvv10 (spin) | 500 | Fe2Ni6 | 10.695 | 56 | −104.63526 |  | 0.0000 |
| VASP | r2scan+rvv10 (spin) | 500 | Fe1Ni3 | 10.695 | 44 | −52.76499 |  | 0.0000 |
| VASP | r2scan+rvv10 (spin) | 500 | Fe2Ni6 | 10.695 | 58 | −104.51468 |  | 0.0000 |
| VASP | r2scan+rvv10 (spin) | 600 | Fe1Ni3 | 10.695 | 110 | −52.90648 | 0.430 | 0.0000 |
| VASP | r2scan+rvv10 (spin) | 500 | Ni6Te8 | 21.441 | 3 | −279.10129 |  | 0.0901 |
| VASP | r2scan+rvv10 (spin) | 600 | Ni6Te8 | 21.362 | 4 | −279.28081 | 0.045 | 0.0026 |
| VASP | r2scan+rvv10 | 500 | Ni6Te8 | 21.362 | 10 | −279.12626 |  | 0.0879 |
| VASP | r2scan+rvv10 (spin) | 500 | Ni6Te8 | 21.362 | 10 | −279.14963 |  | 0.0575 |
| VASP | r2scan+rvv10 (spin) | 500 | Ni6Te8 | 21.362 | 18 | −279.12909 |  | 0.0799 |
| VASP | r2scan+rvv10 (spin) | 500 | Ni12Te16 | 21.362 | 12 | −558.32622 |  | 0.1108 |
| VASP | r2scan+rvv10 (spin) | 500 | Ni6Te8 | 21.362 | 10 | −279.16504 |  | 0.1174 |
| VASP | r2scan+rvv10 (spin) | 500 | Ni6Te8 | 21.362 | 10 | −279.16406 |  | 0.1092 |
| VASP | r2scan+rvv10 (spin) | 500 | Ni6Te8 | 21.358 | 6 | −279.07278 |  | 0.1258 |
| VASP | r2scan+rvv10 (spin) | 500 | Ni6Te8 | 21.362 | 4 | −279.09174 |  | 0.0046 |
| VASP | r2scan+rvv10 (spin) | 500 | Ni6Te8 | 21.358 | 6 | −279.06931 |  | 0.1528 |
| VASP | r2scan+rvv10 (spin) | 500 | Ni6Te8 | 21.358 | 6 | −279.05657 |  | 0.2277 |
| VASP | r2scan+rvv10 (spin) | 500 | Ni6Te8 | 21.358 | 6 | −279.05689 |  | 0.2506 |
| VASP | r2scan+rvv10 (spin) | 500 | Ni6Te8 | 21.358 | 6 | −279.03333 |  | 0.1391 |
| VASP | r2scan+rvv10 (spin) | 500 | Ni6Te8 | 21.358 | 6 | −279.04182 |  | 0.1518 |
| VASP | r2scan+rvv10 (spin) | 500 | Ni6Te8 | 21.358 | 10 | −279.03631 |  | 0.2255 |
| VASP | r2scan+rvv10 (spin) | 500 | Ni6Te8 | 21.358 | 10 | −279.05691 |  | 0.2489 |
| VASP | r2scan+rvv10 (spin) | 600 | Ni6Te8 | 21.362 | 16 | −279.36558 | −0.073 | 0.1027 |
| VASP | r2scan+rvv10 (spin) | 600 | Ni6Te8 | 21.362 | 16 | −279.36558 | −0.079 | 0.1029 |
| VASP | r2scan+rvv10 (spin) | 500 | Fe1Ni1 | 11.141 | 30 | −27.74174 |  | 0.0000 |
| VASP | r2scan+rvv10 (spin) | 600 | Fe1Ni1 | 10.987 | 90 | −27.83966 | 0.121 | 0.0000 |
| VASP | r2scan+rvv10 | 500 | Fe1Ni1 | 10.987 | 168 | −26.35288 |  | 0.0000 |
| VASP | r2scan+rvv10 (spin) | 500 | Fe1Ni1 | 10.987 | 168 | −27.74136 |  | 0.0000 |
| VASP | r2scan+rvv10 (spin) | 500 | Fe2Ni2 | 10.987 | 100 | −54.21281 |  | 0.0000 |
| VASP | r2scan+rvv10 (spin) | 500 | Fe1Ni1 | 10.987 | 180 | −27.74056 |  | 0.0000 |
| VASP | r2scan+rvv10 (spin) | 500 | Fe2Ni2 | 10.987 | 105 | −54.93056 |  | 0.0000 |
| VASP | r2scan+rvv10 (spin) | 500 | Fe1Ni1 | 10.987 | 189 | −27.74036 |  | 0.0000 |
| VASP | r2scan+rvv10 (spin) | 500 | Fe2Ni2 | 10.987 | 180 | −54.83879 |  | 0.0000 |
| VASP | r2scan+rvv10 (spin) | 500 | Fe2Ni2 | 10.987 | 100 | −54.72227 |  | 0.0000 |
| VASP | r2scan+rvv10 (spin) | 500 | Fe1Ni1 | 10.987 | 195 | −27.74266 |  | 0.0000 |
| VASP | r2scan+rvv10 (spin) | 500 | Fe2Ni2 | 10.987 | 185 | −54.53595 |  | 0.0000 |
| VASP | r2scan+rvv10 (spin) | 500 | Fe1Ni1 | 10.987 | 205 | −27.74255 |  | 0.0000 |
| VASP | r2scan+rvv10 (spin) | 600 | Fe1Ni1 | 10.987 | 432 | −27.83192 | 0.427 | 0.0000 |
| VASP | r2scan+rvv10 (spin) | 500 | Ni1Te2 | 22.754 | 17 | −63.53652 |  | 0.0167 |
| VASP | r2scan+rvv10 (spin) | 600 | Ni1Te2 | 22.548 | 24 | −63.59117 | 0.008 | 0.0002 |
| VASP | r2scan+rvv10 | 500 | Ni1Te2 | 22.548 | 50 | −63.53600 |  | 0.0449 |
| VASP | r2scan+rvv10 (spin) | 500 | Ni1Te2 | 22.548 | 50 | −63.54746 |  | 0.0110 |
| VASP | r2scan+rvv10 (spin) | 600 | Ni1Te2 | 22.548 | 198 | −63.58329 | 0.208 | 0.0286 |
| VASP | r2scan+rvv10 (spin) | 600 | Ni1Te2 | 22.548 | 198 | −63.58329 | 0.153 | 0.0286 |
| VASP | r2scan+rvv10 (spin) | 500 | Ni1I2 | 30.464 | 12 | −62.01388 |  | 0.0342 |
| VASP | r2scan+rvv10 (spin) | 600 | Ni1I2 | 29.990 | 7 | −62.04809 | 0.001 | 0.0044 |
| VASP | r2scan+rvv10 | 500 | Ni1I2 | 29.990 | 12 | −61.15229 |  | 0.3472 |
| VASP | r2scan+rvv10 (spin) | 500 | Ni1I2 | 29.990 | 12 | −62.01650 |  | 0.0013 |
| VASP | r2scan+rvv10 (spin) | 500 | Ni2I4 | 29.990 | 13 | −123.99461 |  | 0.0367 |
| VASP | r2scan+rvv10 (spin) | 500 | Ni1I2 | 29.990 | 14 | −62.02180 |  | 0.0001 |
| VASP | r2scan+rvv10 (spin) | 500 | Ni2I4 | 29.990 | 7 | −124.05847 |  | 0.0094 |
| VASP | r2scan+rvv10 (spin) | 500 | Ni2I4 | 29.990 | 16 | −123.99955 |  | 0.0408 |
| VASP | r2scan+rvv10 (spin) | 600 | Ni2I4 | 29.990 | 19 | −124.12655 | −0.175 | 0.0134 |
| VASP | r2scan+rvv10 (spin) | 500 | Ni3Te3 | 19.329 | 11 | −113.92664 |  | 0.0146 |
| VASP | r2scan+rvv10 | 600 | Ni3Te3 | 18.834 | 16 | −114.09948 | 0.057 | 0.0022 |
| VASP | r2scan+rvv10 (spin) | 500 | Ni3Te3 | 18.834 | 36 | −113.96572 |  | 0.0335 |
| VASP | r2scan+rvv10 | 500 | Ni3Te3 | 18.834 | 36 | −113.96572 |  | 0.0376 |
| VASP | r2scan+rvv10 (spin) | 500 | Ni3Te3 | 18.834 | 64 | −113.96572 |  | 0.0385 |
| VASP | r2scan+rvv10 (spin) | 500 | Ni6Te6 | 18.834 | 19 | −227.91883 |  | 0.0496 |
| VASP | r2scan+rvv10 | 500 | Ni3Te3 | 18.834 | 38 | −113.95911 |  | 0.0479 |
| VASP | r2scan+rvv10 | 600 | Ni3Te3 | 18.834 | 60 | −114.06049 | 0.210 | 0.0371 |
